# Local structure and the atoms' vibrations: NaZn2AsSe, polymorph S233

The nominal charges in NaZn2AsSe are Na +1, Zn +2, As -3 and Se -2.

Local structure and the atoms' vibrations of polymorph S233: near contacts, from the learned potential's harmonic phonons
| Pair | Contacts in the primitive cell | Mean length (Å) | Static variance (Å²) | Thermal σ² at 20 K (Å²) | At 300 K | Range of lengths (Å) | Range of σ² at 300 K |
| --- | --- | --- | --- | --- | --- | --- | --- |
| Na–Zn from 3.25 Å | 6 | 3.245 | 0.0000 | 0.0070 | 0.0240 | 3.245 to 3.245 | 0.0240 to 0.0240 |
| Na–Zn from 3.64 Å | 6 | 3.643 | 0.0000 | 0.0071 | 0.0250 | 3.643 to 3.643 | 0.0250 to 0.0250 |
| Na–As | 6 | 3.173 | 0.0000 | 0.0068 | 0.0241 | 3.173 to 3.173 | 0.0241 to 0.0241 |
| Na–Se | 6 | 2.978 | 0.0000 | 0.0063 | 0.0193 | 2.978 to 2.978 | 0.0193 to 0.0193 |
| Zn–As | 8 | 2.398 | 0.0021 | 0.0021 | 0.0043 | 2.372 to 2.478 | 0.0038 to 0.0058 |
| Zn–Se | 6 | 2.558 | 0.0000 | 0.0030 | 0.0090 | 2.558 to 2.558 | 0.0090 to 0.0090 |

The atoms' vibrations in S233, where β is the reduced partition function ratio for a nominal isotope one unit heavier than the element's mean mass
| Element | Kinetic energy at 300 K (meV) | Mean force constant (N/m) | 1000 ln β per mass unit at 300 K | At 600 K |
| --- | --- | --- | --- | --- |
| Na | 40.40 | 30 | 2.62 | 0.66 |
| Zn | 40.67 | 100 | 1.10 | 0.28 |
| As | 41.61 | 172 | 1.44 | 0.37 |
| Se | 40.18 | 88 | 0.68 | 0.17 |

Limits and warnings
The motion is harmonic, so the peaks are symmetric. These values have no error bar of their own. In a shaken cell the potential's harmonic forces are 1.05 times r²SCAN+rVV10's, and σ² goes as the inverse square root of that ratio when cold and as its inverse when hot.
For Se in S233 40% of the rms force isn't harmonic at 600 K, so that element's motion is rough from there.
No separate long-range electric term is added to the phonons, so the splitting of longitudinal from transverse optical modes is missing at Γ and rough near it.

Wall time and hardware
The phonons, the pair distributions and the neutron spectra together, in the learned potential, for S233 (10 atoms in the cell): 5 s on one H100 and 20 CPU cores, both shared with up to five other calculations.
